# A pull to the peak of the stress for S2: Sr3V5F26

Its self-consistent runs, the preliminary ones and those for corrections included. Energies and band edges depend on the cutoff and k-points, and different programs and functionals share no zero. A gap that is reported also takes in k-points off these meshes
| Program | Functional | Cutoff (eV) | Cell | Å³/atom | k-points | Energy (eV) | Band edges on its mesh (eV) | Pressure (GPa) | Largest force (eV/Å) |
| --- | --- | --- | --- | --- | --- | --- | --- | --- | --- |
| Our DFT code | r2scan+rvv10 (spin) | 500 | Sr3V5F26 | 13.447 | 13 | −46328.81559 | 4.3448 4.9060 | 0.016 | 0.0677 |
| Our DFT code | r2scan+rvv10 (spin) | 500 | Sr3V5F26 | 13.464 | 26 | −46328.81742 | 4.3380 4.8892 | 0.002 | 0.0100 |
| Our DFT code | r2scan+rvv10 (spin) | 500 | Sr3V5F26 | 13.464 | 52 | −46328.81746 | 4.3380 4.8882 | 0.002 | 0.0100 |
| Our DFT code | r2scan+rvv10 (spin) | 500 | Sr3V5F26 | 13.464 | 50 | −46328.81743 | 4.3380 4.8882 | 0.002 | 0.0100 |
| Our DFT code | r2scan+rvv10 (spin) | 500 | Sr3V5F26 | 13.523 | 43 | −46328.81145 | 4.2924 4.8413 | −0.072 | 0.0014 |
| Our DFT code | r2scan+rvv10 (spin) | 500 | Sr3V5F26 | 13.658 | 43 | −46328.80134 | 4.1929 4.7323 | −0.525 | 0.0021 |
| Our DFT code | r2scan+rvv10 (spin) | 500 | Sr3V5F26 | 13.658 | 43 | −46328.80176 | 4.1698 4.7388 | −0.542 | 0.0029 |
| Our DFT code | r2scan+rvv10 (spin) | 500 | Sr3V5F26 | 13.522 | 43 | −46328.80344 | 4.2868 4.8454 | −0.113 | 0.0018 |
| Our DFT code | r2scan+rvv10 (spin) | 500 | Sr3V5F26 | 13.522 | 43 | −46328.80541 | 4.2840 4.8612 | −0.132 | 0.0016 |
| Our DFT code | r2scan+rvv10 (spin) | 500 | Sr3V5F26 | 13.522 | 43 | −46328.80757 | 4.2866 4.8428 | −0.061 | 0.0014 |
| Our DFT code | r2scan+rvv10 (spin) | 500 | Sr3V5F26 | 13.543 | 43 | −46328.81194 | 4.2749 4.8228 | −0.129 | 0.0019 |
| Our DFT code | r2scan+rvv10 (spin) | 500 | Sr3V5F26 | 13.543 | 43 | −46328.81194 | 4.2751 4.8223 | −0.128 | 0.0011 |
| Our DFT code | r2scan+rvv10 (spin) | 500 | Sr3V5F26 | 13.774 | 43 | −46328.73747 | 4.1033 4.6288 | −0.383 | 0.0021 |
| Our DFT code | r2scan+rvv10 (spin) | 500 | Sr3V5F26 | 13.794 | 43 | −46328.73820 | 4.0897 4.6099 | −0.430 | 0.0014 |
| Our DFT code | r2scan+rvv10 (spin) | 500 | Sr3V5F26 | 13.798 | 43 | −46328.73827 | 4.0876 4.6058 | −0.432 | 0.0020 |
| Our DFT code | r2scan+rvv10 (spin) | 500 | Sr3V5F26 | 14.124 | 43 | −46328.54631 | 3.8559 4.3483 | −0.655 | 0.0022 |
| Our DFT code | r2scan+rvv10 (spin) | 500 | Sr3V5F26 | 14.143 | 43 | −46328.54723 | 3.8431 4.3311 | −0.702 | 0.0021 |
| Our DFT code | r2scan+rvv10 (spin) | 500 | Sr3V5F26 | 14.473 | 43 | −46328.27906 | 3.6457 4.1235 | −0.923 | 0.0016 |
| Our DFT code | r2scan+rvv10 (spin) | 500 | Sr3V5F26 | 14.460 | 43 | −46328.28230 | 3.6734 4.1326 | −0.893 | 0.0022 |
| Our DFT code | r2scan+rvv10 (spin) | 500 | Sr3V5F26 | 14.467 | 43 | −46328.28275 | 3.6730 4.1265 | −0.902 | 0.0025 |
| Our DFT code | r2scan+rvv10 (spin) | 500 | Sr3V5F26 | 14.777 | 43 | −46327.94366 | 3.4818 3.9868 | −1.306 | 0.0021 |
| Our DFT code | r2scan+rvv10 (spin) | 500 | Sr3V5F26 | 14.740 | 43 | −46327.94525 | 3.5102 4.0091 | −1.207 | 0.0016 |
| Our DFT code | r2scan+rvv10 (spin) | 500 | Sr3V5F26 | 14.726 | 43 | −46327.94556 | 3.5208 4.0192 | −1.161 | 0.0021 |
| Our DFT code | r2scan+rvv10 (spin) | 500 | Sr3V5F26 | 14.966 | 43 | −46327.54314 | 3.3303 4.0486 | −1.031 | 0.0075 |
| Our DFT code | r2scan+rvv10 (spin) | 500 | Sr3V5F26 | 15.011 | 43 | −46327.59078 | 3.2737 4.0091 | −0.818 | 0.0046 |
| Our DFT code | r2scan+rvv10 (spin) | 500 | Sr3V5F26 | 15.211 | 43 | −46327.66452 | 3.0981 3.8098 | −1.107 | 0.0104 |
| Our DFT code | r2scan+rvv10 (spin) | 500 | Sr3V5F26 | 15.218 | 43 | −46327.68533 | 3.0897 3.7989 | −1.094 | 0.0053 |
| Our DFT code | r2scan+rvv10 (spin) | 500 | Sr3V5F26 | 15.196 | 43 | −46327.69235 | 3.0947 3.8068 | −1.043 | 0.0093 |
| Our DFT code | r2scan+rvv10 (spin) | 500 | Sr3V5F26 | 15.162 | 43 | −46327.69246 | 3.1152 3.8295 | −0.975 | 0.0077 |
| Our DFT code | r2scan+rvv10 (spin) | 500 | Sr3V5F26 | 15.153 | 43 | −46327.69328 | 3.1225 3.8351 | −0.958 | 0.0049 |
| Our DFT code | r2scan+rvv10 (spin) | 500 | Sr3V5F26 | 14.599 | 43 | −46328.12413 | 3.5995 4.0643 | −1.026 | 0.0016 |
| Our DFT code | r2scan+rvv10 (spin) | 500 | Sr3V5F26 | 14.949 | 43 | −46327.76808 | 3.3072 4.0228 | −0.721 | 0.0102 |
| Our DFT code | r2scan+rvv10 (spin) | 500 | Sr3V5F26 | 15.005 | 43 | −46327.78081 | 3.2601 3.9863 | −0.815 | 0.0097 |
| Our DFT code | r2scan+rvv10 (spin) | 500 | Sr3V5F26 | 15.069 | 43 | −46327.78348 | 3.2136 3.9428 | −0.910 | 0.0083 |
| Our DFT code | r2scan+rvv10 (spin) | 500 | Sr3V5F26 | 15.107 | 43 | −46327.78451 | 3.1869 3.9151 | −0.964 | 0.0098 |
| Our DFT code | r2scan+rvv10 (spin) | 500 | Sr3V5F26 | 15.104 | 43 | −46327.78467 | 3.1875 3.9174 | −0.954 | 0.0123 |
| Our DFT code | r2scan+rvv10 (spin) | 500 | Sr3V5F26 | 14.663 | 43 | −46328.03722 | 3.5618 4.0413 | −1.097 | 0.0102 |
| Our DFT code | r2scan+rvv10 (spin) | 500 | Sr3V5F26 | 14.918 | 43 | −46327.85201 | 3.3411 4.0392 | −1.001 | 0.0110 |
| Our DFT code | r2scan+rvv10 (spin) | 500 | Sr3V5F26 | 14.915 | 43 | −46327.85396 | 3.3444 4.0431 | −0.984 | 0.0055 |
| Our DFT code | r2scan+rvv10 (spin) | 500 | Sr3V5F26 | 14.932 | 43 | −46327.85422 | 3.3316 4.0328 | −1.013 | 0.0062 |
